# A molecule's splitting by DFT for F3-1: Hf8GaMo4

Its self-consistent runs, the preliminary ones and those for corrections included. Energies and band edges depend on the cutoff and k-points, and different programs and functionals share no zero. A gap that is reported also takes in k-points off these meshes
| Program | Functional | Cutoff (eV) | Cell | Å³/atom | k-points | Energy (eV) | Band edges on its mesh (eV) | Pressure (GPa) | Largest force (eV/Å) |
| --- | --- | --- | --- | --- | --- | --- | --- | --- | --- |
| Our DFT code | r2scan | 500 | Hf8Mo4Ga1 | 19.238 | 16 | −149526.83365 |  | 1.614 | 0.0604 |
| Our DFT code | r2scan | 500 | Hf8Mo4Ga1 | 19.446 | 47 | −149526.86525 |  | −0.001 | 0.0031 |
| Our DFT code | r2scan | 500 | Hf8Mo4Ga1 | 19.446 | 113 | −149526.86186 |  | 0.027 | 0.0129 |
| Our DFT code | r2scan | 500 | Hf8Mo4Ga1 | 44.607 | 25 | −149520.73831 |  | −0.542 | 0.6872 |
| Our DFT code | r2scan | 500 | Hf8Mo4Ga1 | 44.607 | 25 | −149520.74272 |  | −0.547 | 0.6807 |
| Our DFT code | r2scan | 500 | Hf8Mo4Ga1 | 44.607 | 25 | −149520.75303 |  | −0.277 | 0.3790 |
| Our DFT code | r2scan | 500 | O1H2 | 650.000 | 1 | −600.36901 | −7.5530 −0.3188 | −0.000 | 0.0027 |
| Our DFT code | r2scan | 500 | Hf8Mo4Ga1O1H2 | 36.243 | 13 | −150121.78291 |  | −0.357 | 0.6640 |
| Our DFT code | r2scan | 500 | Hf8Mo4Ga1 | 44.607 | 13 | −149520.69487 |  | −0.534 | 0.6307 |
| Our DFT code | r2scan | 500 | Hf8Mo4Ga1O1H2 | 36.243 | 13 | −150121.77585 |  | −0.254 | 0.6560 |
| Our DFT code | r2scan | 500 | Hf8Mo4Ga1O1H2 | 36.243 | 13 | −150121.74569 |  | −0.380 | 0.3901 |
| Our DFT code | r2scan | 500 | Hf8Mo4Ga1O1H2 | 36.243 | 13 | −150121.64533 |  | −0.191 | 0.4937 |
| Our DFT code | r2scan | 500 | Hf8Mo4Ga1O1H2 | 36.243 | 13 | −150121.86029 |  | −0.319 | 0.4980 |
| Our DFT code | r2scan | 500 | Hf8Mo4Ga1 | 44.607 | 13 | −149520.70625 |  | −0.256 | 0.3372 |
| Our DFT code | r2scan | 500 | Hf8Mo4Ga1O1H2 | 36.243 | 13 | −150121.62604 |  | −0.282 | 0.3878 |
| Our DFT code | r2scan | 500 | Hf8Mo4Ga1O1H2 | 36.243 | 13 | −150121.88670 |  | −0.597 | 0.5077 |
| Our DFT code | r2scan | 500 | Hf8Mo4Ga1O1H2 | 36.243 | 13 | −150121.89772 |  | −0.584 | 0.4868 |
| Our DFT code | r2scan | 500 | Hf8Mo4Ga1O1H2 | 36.243 | 13 | −150121.90182 |  | −0.539 | 0.4723 |
| Our DFT code | r2scan | 500 | Hf8Mo4Ga1O1H2 | 36.243 | 13 | −150121.90300 |  | −0.552 | 0.4644 |
| Our DFT code | r2scan | 500 | Hf8Mo4Ga1O1H2 | 36.243 | 13 | −150121.99800 |  | −0.643 | 1.1349 |
| Our DFT code | r2scan | 500 | Hf8Mo4Ga1O1H2 | 36.243 | 13 | −150121.88032 |  | −0.485 | 0.5025 |
| Our DFT code | r2scan | 500 | Hf8Mo4Ga1O1H2 | 36.243 | 13 | −150121.89345 |  | −0.583 | 0.4756 |
| Our DFT code | r2scan | 500 | Hf8Mo4Ga1O1H2 | 36.243 | 13 | −150121.90029 |  | −0.576 | 0.4661 |
| Our DFT code | r2scan | 500 | Hf8Mo4Ga1O1H2 | 36.243 | 13 | −150121.90179 |  | −0.561 | 0.4573 |
| Our DFT code | r2scan | 500 | Hf8Mo4Ga1O1H2 | 36.243 | 13 | −150121.99352 |  | −0.648 | 1.0888 |
| Our DFT code | r2scan | 500 | Hf8Mo4Ga1O1H2 | 36.243 | 13 | −150121.88701 |  | −0.187 | 0.6274 |
| Our DFT code | r2scan | 500 | Hf8Mo4Ga1O1H2 | 36.243 | 13 | −150121.89095 |  | −0.024 | 0.3136 |
| Our DFT code | r2scan | 500 | Hf8Mo4Ga1O1H2 | 36.243 | 13 | −150121.89495 |  | −0.089 | 0.3064 |
| Our DFT code | r2scan | 500 | Hf8Mo4Ga1O1H2 | 36.243 | 13 | −150121.89611 |  | −0.109 | 0.3161 |
| Our DFT code | r2scan | 500 | Hf8Mo4Ga1O1H2 | 36.243 | 13 | −150121.89707 |  | −0.098 | 0.3173 |
| Our DFT code | r2scan | 500 | Hf8Mo4Ga1O1H2 | 36.243 | 13 | −150121.89758 |  | −0.078 | 0.3075 |
| Our DFT code | r2scan | 500 | Hf8Mo4Ga1O1H2 | 36.243 | 13 | −150121.95223 |  | −0.225 | 0.9477 |
| Our DFT code | r2scan | 500 | Hf8Mo4Ga1O1H2 | 36.243 | 13 | −150121.79799 |  | −0.553 | 0.2139 |
| Our DFT code | r2scan | 500 | Hf8Mo4Ga1O1H2 | 36.243 | 13 | −150121.81882 |  | −0.525 | 0.2370 |
| Our DFT code | r2scan | 500 | Hf8Mo4Ga1O1H2 | 36.243 | 13 | −150121.82828 |  | −0.521 | 0.2839 |
| Our DFT code | r2scan | 500 | Hf8Mo4Ga1O1H2 | 36.243 | 13 | −150121.83314 |  | −0.525 | 0.3080 |
| Our DFT code | r2scan | 500 | Hf8Mo4Ga1O1H2 | 36.243 | 13 | −150121.83598 |  | −0.540 | 0.3286 |
| Our DFT code | r2scan | 500 | Hf8Mo4Ga1O1H2 | 36.243 | 13 | −150121.93255 |  | −0.570 | 1.1149 |
| Our DFT code | r2scan | 500 | Hf8Mo4Ga1O1H2 | 36.243 | 13 | −150121.12771 |  | −0.586 | 0.6295 |
| Our DFT code | r2scan | 500 | Hf8Mo4Ga1O1H2 | 36.243 | 13 | −150121.16963 |  | −0.632 | 0.4746 |
| Our DFT code | r2scan | 500 | Hf8Mo4Ga1O1H2 | 36.243 | 13 | −150121.23201 |  | −0.765 | 0.4104 |
| Our DFT code | r2scan | 500 | Hf8Mo4Ga1O1H2 | 36.243 | 13 | −150121.35397 |  | −0.990 | 0.2763 |
| Our DFT code | r2scan | 500 | Hf8Mo4Ga1O1H2 | 36.243 | 13 | −150121.51410 |  | −1.626 | 0.4935 |
| Our DFT code | r2scan | 500 | Hf8Mo4Ga1O1H2 | 36.243 | 13 | −150121.87860 |  | −1.574 | 0.5609 |
| Our DFT code | r2scan | 500 | Hf8Mo4Ga1O1H2 | 36.243 | 13 | −150121.92738 |  | −1.277 | 0.4620 |
| Our DFT code | r2scan | 500 | Hf8Mo4Ga1O1H2 | 36.243 | 13 | −150122.01853 |  | −0.641 | 0.4833 |
| Our DFT code | r2scan | 500 | Hf8Mo4Ga1O1H2 | 36.243 | 13 | −150122.01761 |  | −0.718 | 0.6480 |
| Our DFT code | r2scan | 500 | Hf8Mo4Ga1O1H2 | 36.243 | 13 | −150122.00428 |  | −0.822 | 0.7094 |
| Our DFT code | r2scan | 500 | Hf8Mo4Ga1O1H2 | 36.243 | 13 | −150122.07413 |  | −0.655 | 0.7572 |
| Our DFT code | r2scan | 500 | Hf8Mo4Ga1O1H2 | 36.243 | 13 | −150122.15306 |  | −0.351 | 0.5890 |
| Our DFT code | r2scan | 500 | Hf8Mo4Ga1O1H2 | 36.243 | 13 | −150122.13808 |  | −0.182 | 0.4338 |
| Our DFT code | r2scan | 500 | Hf8Mo4Ga1O1H2 | 36.243 | 13 | −150122.13580 |  | −0.186 | 0.4013 |
| Our DFT code | r2scan | 500 | Hf8Mo4Ga1O1H2 | 36.243 | 13 | −150122.13668 |  | −0.183 | 0.4011 |
| Our DFT code | r2scan | 500 | Hf8Mo4Ga1O1H2 | 36.243 | 13 | −150122.08653 |  | −0.159 | 0.4134 |
| Our DFT code | r2scan | 500 | Hf8Mo4Ga1O1H2 | 36.243 | 13 | −150122.20210 |  | −0.497 | 0.4537 |
| Our DFT code | r2scan | 500 | Hf8Mo4Ga1O1H2 | 36.243 | 13 | −150122.19999 |  | −0.505 | 0.4791 |
| Our DFT code | r2scan | 500 | Hf8Mo4Ga1O1H2 | 36.243 | 13 | −150124.01781 |  | −0.358 | 0.4271 |
| Our DFT code | r2scan | 500 | Hf8Mo4Ga1O1H2 | 36.243 | 34 | −150121.91503 |  | −0.574 | 0.4704 |
| Our DFT code | r2scan | 500 | Hf8Mo4Ga1 | 44.607 | 34 | −149520.72572 |  | −0.551 | 0.6766 |
| Our DFT code | r2scan | 500 | Hf8Mo4Ga1 | 44.607 | 13 | −149520.68911 |  | −0.479 | 0.6055 |
| Our DFT code | r2scan | 500 | Hf8Mo4Ga1O1H2 | 36.243 | 34 | −150122.21772 |  | −0.523 | 0.4713 |
| Our DFT code | r2scan | 500 | Hf8Mo4Ga1 | 44.607 | 13 | −149520.68708 |  | −0.513 | 0.4901 |
| Our DFT code | r2scan | 500 | Hf8Mo4Ga1O1H2 | 36.243 | 34 | −150124.03497 |  | −0.371 | 0.4303 |
